# A comparison of methods: LiAgH2O2 (part 2 of 2)

The nominal charges in LiAgH2O2 are Li +1, Ag +1, H +1 and O -2.

VASP's OUTCAR for polymorph S420, relaxed in r2SCAN+D3(BJ)
  FREE ENERGIE OF THE ION-ELECTRON SYSTEM (eV)
  ---------------------------------------------------
  free  energy   TOTEN  =      -198.28372154 eV
  energy  without entropy=     -198.28372154  energy(sigma->0) =     -198.28372154
 Edisp (eV)   -1.86001
  in kB      -7.38739    -5.53430    -6.67796    -0.08635    -0.01203    -0.45928
  external pressure =       -6.53 kB  Pullay stress =        0.00 kB
 VOLUME and BASIS-vectors are now :
 -----------------------------------------------------------------------------
  energy-cutoff  :      600.00
  volume of cell :      227.00
      direct lattice vectors                 reciprocal lattice vectors
     3.146874781 -0.000344576 -0.000750020     0.317771894 -0.000230877 -0.015412992
     0.003901924  5.349293816  0.000317283     0.000020421  0.186940561 -0.000205211
     0.654063897  0.014731207 13.484709684     0.000017674 -0.000004411  0.074157214
  length of vectors
     3.146874890  5.349295248 13.500570797     0.318145549  0.186940674  0.074157216

VASP's OUTCAR for polymorph S420, relaxed in r2SCAN+D4
  FREE ENERGIE OF THE ION-ELECTRON SYSTEM (eV)
  ---------------------------------------------------
  free  energy   TOTEN  =      -197.66202503 eV
  energy  without entropy=     -197.66202503  energy(sigma->0) =     -197.66202503
  Edisp (eV):   -1.22095
  in kB      -5.72759    -4.83305    -5.43356    -0.01170     0.02101    -0.27896
  external pressure =       -5.33 kB  Pullay stress =        0.00 kB
 VOLUME and BASIS-vectors are now :
 -----------------------------------------------------------------------------
  energy-cutoff  :      600.00
  volume of cell :      229.59
      direct lattice vectors                 reciprocal lattice vectors
     3.164372848 -0.001115209 -0.003295220     0.316002548 -0.000156374 -0.015156571
     0.002618888  5.379905829 -0.000903903     0.000065338  0.185876800 -0.000162690
     0.646806368  0.011575737 13.485282823     0.000077222  0.000012421  0.074151200
  length of vectors
     3.164374760  5.379906542 13.500790543     0.316365858  0.185876883  0.074151242

VASP's OUTCAR for Ag2O, relaxed in r2SCAN+D3(BJ)
  FREE ENERGIE OF THE ION-ELECTRON SYSTEM (eV)
  ---------------------------------------------------
  free  energy   TOTEN  =       -90.93075949 eV
  energy  without entropy=      -90.93075949  energy(sigma->0) =      -90.93075949
 Edisp (eV)   -0.90228
  in kB      -7.87870    -7.87870    -7.87870    -0.00000     0.00000    -0.00000
  external pressure =       -7.88 kB  Pullay stress =        0.00 kB
 VOLUME and BASIS-vectors are now :
 -----------------------------------------------------------------------------
  energy-cutoff  :      600.00
  volume of cell :      105.96
      direct lattice vectors                 reciprocal lattice vectors
     4.732076018 -0.000000000  0.000000000     0.211323740  0.000000000  0.000000000
     0.000000000  4.732076018  0.000000000     0.000000000  0.211323740 -0.000000000
     0.000000000  0.000000000  4.732076018    -0.000000000  0.000000000  0.211323740
  length of vectors
     4.732076018  4.732076018  4.732076018     0.211323740  0.211323740  0.211323740

VASP's OUTCAR for Ag2O, relaxed in r2SCAN+D4
  FREE ENERGIE OF THE ION-ELECTRON SYSTEM (eV)
  ---------------------------------------------------
  free  energy   TOTEN  =       -90.78447370 eV
  energy  without entropy=      -90.78447370  energy(sigma->0) =      -90.78447370
  Edisp (eV):   -0.75391
  in kB      -8.07524    -8.07524    -8.07524    -0.00000    -0.00000     0.00000
  external pressure =       -8.08 kB  Pullay stress =        0.00 kB
 VOLUME and BASIS-vectors are now :
 -----------------------------------------------------------------------------
  energy-cutoff  :      600.00
  volume of cell :      106.26
      direct lattice vectors                 reciprocal lattice vectors
     4.736484586 -0.000000000  0.000000000     0.211127046  0.000000000  0.000000000
     0.000000000  4.736484586  0.000000000     0.000000000  0.211127046 -0.000000000
     0.000000000  0.000000000  4.736484586    -0.000000000  0.000000000  0.211127046
  length of vectors
     4.736484586  4.736484586  4.736484586     0.211127046  0.211127046  0.211127046

VASP's OUTCAR for LiH3O2, relaxed in r2SCAN+D3(BJ)
  FREE ENERGIE OF THE ION-ELECTRON SYSTEM (eV)
  ---------------------------------------------------
  free  energy   TOTEN  =       -69.92448759 eV
  energy  without entropy=      -69.92448759  energy(sigma->0) =      -69.92448759
 Edisp (eV)   -0.49136
  in kB      -5.01989    -4.98906    -4.97532     0.00000     0.00000     0.08256
  external pressure =       -4.99 kB  Pullay stress =        0.00 kB
 VOLUME and BASIS-vectors are now :
 -----------------------------------------------------------------------------
  energy-cutoff  :      600.00
  volume of cell :       87.83
      direct lattice vectors                 reciprocal lattice vectors
    -1.033211879  0.000000000  2.952431230     0.000130836 -0.000000000  0.338749696
     3.626732359 -4.101787032 -0.001400761     0.137883787 -0.121898089  0.048252831
     3.626732359  4.101787032 -0.001400761     0.137883787  0.121898089  0.048252831
  length of vectors
     3.127998874  5.475202866  5.475202866     0.338749721  0.190261448  0.190261448

VASP's OUTCAR for LiH3O2, relaxed in r2SCAN+D4
  FREE ENERGIE OF THE ION-ELECTRON SYSTEM (eV)
  ---------------------------------------------------
  free  energy   TOTEN  =       -69.72128709 eV
  energy  without entropy=      -69.72128709  energy(sigma->0) =      -69.72128709
  Edisp (eV):   -0.28384
  in kB      -5.09182    -5.12430    -5.04807     0.00000     0.00000     0.05162
  external pressure =       -5.09 kB  Pullay stress =        0.00 kB
 VOLUME and BASIS-vectors are now :
 -----------------------------------------------------------------------------
  energy-cutoff  :      600.00
  volume of cell :       88.83
      direct lattice vectors                 reciprocal lattice vectors
    -1.047812551  0.000000000  2.967987548     0.001073238  0.000000000  0.337307531
     3.648806649 -4.105835411 -0.011609691     0.137185202 -0.121777897  0.048431597
     3.648806649  4.105835411 -0.011609691     0.137185202  0.121777897  0.048431597
  length of vectors
     3.147516676  5.492887144  5.492887144     0.337309238  0.189724156  0.189724156

VASP's OUTCAR for LiHO (P4_2/mbc), relaxed in r2SCAN+D3(BJ)
  FREE ENERGIE OF THE ION-ELECTRON SYSTEM (eV)
  ---------------------------------------------------
  free  energy   TOTEN  =      -149.98926675 eV
  energy  without entropy=     -149.98926675  energy(sigma->0) =     -149.98926675
 Edisp (eV)   -1.55759
  in kB      -4.90173    -4.90173    -4.08216     0.00000     0.00000     0.00000
  external pressure =       -4.63 kB  Pullay stress =        0.00 kB
 VOLUME and BASIS-vectors are now :
 -----------------------------------------------------------------------------
  energy-cutoff  :      600.00
  volume of cell :      179.56
      direct lattice vectors                 reciprocal lattice vectors
     0.000000000  0.000000000  5.055983245     0.000000000  0.000000000  0.197785466
     5.959421584  0.000000000  0.000000000     0.167801520  0.000000000  0.000000000
     0.000000000  5.959421584  0.000000000     0.000000000  0.167801520  0.000000000
  length of vectors
     5.055983245  5.959421584  5.959421584     0.197785466  0.167801520  0.167801520

VASP's OUTCAR for LiHO (P4_2/mbc), relaxed in r2SCAN+D4
  FREE ENERGIE OF THE ION-ELECTRON SYSTEM (eV)
  ---------------------------------------------------
  free  energy   TOTEN  =      -149.10130260 eV
  energy  without entropy=     -149.10130260  energy(sigma->0) =     -149.10130260
  Edisp (eV):   -0.65525
  in kB      -4.31437    -4.31437    -3.49781     0.00000     0.00000     0.00000
  external pressure =       -4.04 kB  Pullay stress =        0.00 kB
 VOLUME and BASIS-vectors are now :
 -----------------------------------------------------------------------------
  energy-cutoff  :      600.00
  volume of cell :      182.07
      direct lattice vectors                 reciprocal lattice vectors
     0.000000000  0.000000000  5.073749242     0.000000000  0.000000000  0.197092909
     5.990417161  0.000000000  0.000000000     0.166933282  0.000000000  0.000000000
     0.000000000  5.990417161  0.000000000     0.000000000  0.166933282  0.000000000
  length of vectors
     5.073749242  5.990417161  5.990417161     0.197092909  0.166933282  0.166933282

VASP's OUTCAR for LiHO (P4/nmm), relaxed in r2SCAN+D3(BJ)
  FREE ENERGIE OF THE ION-ELECTRON SYSTEM (eV)
  ---------------------------------------------------
  free  energy   TOTEN  =       -37.43277566 eV
  energy  without entropy=      -37.43277566  energy(sigma->0) =      -37.43277566
 Edisp (eV)   -0.34925
  in kB      -3.31608    -3.31608    -3.92153     0.00000     0.00000     0.00000
  external pressure =       -3.52 kB  Pullay stress =        0.00 kB
 VOLUME and BASIS-vectors are now :
 -----------------------------------------------------------------------------
  energy-cutoff  :      600.00
  volume of cell :       50.28
      direct lattice vectors                 reciprocal lattice vectors
     3.492403825  0.000000000  0.000000000     0.286335730  0.000000000  0.000000000
     0.000000000  3.492403825  0.000000000     0.000000000  0.286335730  0.000000000
     0.000000000  0.000000000  4.122248875     0.000000000  0.000000000  0.242586033
  length of vectors
     3.492403825  3.492403825  4.122248875     0.286335730  0.286335730  0.242586033

VASP's OUTCAR for LiHO (P4/nmm), relaxed in r2SCAN+D4
  FREE ENERGIE OF THE ION-ELECTRON SYSTEM (eV)
  ---------------------------------------------------
  free  energy   TOTEN  =       -37.23662993 eV
  energy  without entropy=      -37.23662993  energy(sigma->0) =      -37.23662993
  Edisp (eV):   -0.14571
  in kB      -3.68120    -3.68120    -3.94056     0.00000     0.00000     0.00000
  external pressure =       -3.77 kB  Pullay stress =        0.00 kB
 VOLUME and BASIS-vectors are now :
 -----------------------------------------------------------------------------
  energy-cutoff  :      600.00
  volume of cell :       51.86
      direct lattice vectors                 reciprocal lattice vectors
     3.510212211  0.000000000  0.000000000     0.284883061  0.000000000  0.000000000
     0.000000000  3.510212211  0.000000000     0.000000000  0.284883061  0.000000000
     0.000000000  0.000000000  4.209132938     0.000000000  0.000000000  0.237578621
  length of vectors
     3.510212211  3.510212211  4.209132938     0.284883061  0.284883061  0.237578621

VASP's OUTCAR for LiHO (P4/nmm), relaxed in r2SCAN+rVV10
  FREE ENERGIE OF THE ION-ELECTRON SYSTEM (eV)
  ---------------------------------------------------
  free  energy   TOTEN  =       -36.4355776715 eV
  energy  without entropy=      -36.4355776715  energy(sigma->0) =      -36.43557767
  in kB       -3.5136284     -3.5136284     -4.4121490      0.0000000      0.0000000      0.0000000
  external PRESSURE =      -3.8131353 kB  Pullay stress =       0.0000000 kB
 VOLUME and BASIS-vectors are now :
 -----------------------------------------------------------------------------
  energy-cutoff  :      600.00
  volume of cell :       51.30
      direct lattice vectors                 reciprocal lattice vectors
     3.503439736  0.000000000  0.000000000     0.285433767  0.000000000  0.000000000
     0.000000000  3.503439736  0.000000000     0.000000000  0.285433767  0.000000000
     0.000000000  0.000000000  4.179155558     0.000000000  0.000000000  0.239282790
  length of vectors
     3.503439736  3.503439736  4.179155558     0.285433767  0.285433767  0.239282790

VASP's OUTCAR for Ag3O, relaxed in r2SCAN+D3(BJ)
  FREE ENERGIE OF THE ION-ELECTRON SYSTEM (eV)
  ---------------------------------------------------
  free  energy   TOTEN  =      -130.35892687 eV
  energy  without entropy=     -130.35212623  energy(sigma->0) =     -130.35552655
 Edisp (eV)   -1.67910
  in kB     -10.58004   -10.58004   -10.25436    -0.00000     0.00000    -0.00000
  external pressure =      -10.47 kB  Pullay stress =        0.00 kB
 VOLUME and BASIS-vectors are now :
 -----------------------------------------------------------------------------
  energy-cutoff  :      600.00
  volume of cell :      119.68
      direct lattice vectors                 reciprocal lattice vectors
     0.000000000  0.000000000  4.954605497    -0.000000000 -0.000000000  0.201832416
     5.281389697 -0.000000000  0.000000000     0.189344104  0.109317869 -0.000000000
    -2.640694849  4.573817645  0.000000000     0.000000000  0.218635739 -0.000000000
  length of vectors
     4.954605497  5.281389697  5.281389697     0.201832416  0.218635739  0.218635739

VASP's OUTCAR for Ag3O, relaxed in r2SCAN+D4
  FREE ENERGIE OF THE ION-ELECTRON SYSTEM (eV)
  ---------------------------------------------------
  free  energy   TOTEN  =      -129.99353783 eV
  energy  without entropy=     -129.98674422  energy(sigma->0) =     -129.99014103
  Edisp (eV):   -1.30515
  in kB     -10.39300   -10.39300    -9.99140    -0.00000    -0.00000     0.00000
  external pressure =      -10.26 kB  Pullay stress =        0.00 kB
 VOLUME and BASIS-vectors are now :
 -----------------------------------------------------------------------------
  energy-cutoff  :      600.00
  volume of cell :      120.41
      direct lattice vectors                 reciprocal lattice vectors
     0.000000000  0.000000000  4.955634708    -0.000000000 -0.000000000  0.201790499
     5.296934236 -0.000000000  0.000000000     0.188788449  0.108997062 -0.000000000
    -2.648467118  4.587279610  0.000000000     0.000000000  0.217994124 -0.000000000
  length of vectors
     4.955634708  5.296934236  5.296934236     0.201790499  0.217994124  0.217994124

VASP's OUTCAR for Ag3O, relaxed in r2SCAN+rVV10
  FREE ENERGIE OF THE ION-ELECTRON SYSTEM (eV)
  ---------------------------------------------------
  free  energy   TOTEN  =      -125.2900269340 eV
  energy  without entropy=     -125.2832204108  energy(sigma->0) =     -125.28662367
  in kB       -9.9853929     -9.9853929     -9.6995265     -0.0000000     -0.0000000      0.0000000
  external PRESSURE =      -9.8901041 kB  Pullay stress =       0.0000000 kB
 VOLUME and BASIS-vectors are now :
 -----------------------------------------------------------------------------
  energy-cutoff  :      600.00
  volume of cell :      119.91
      direct lattice vectors                 reciprocal lattice vectors
     0.000000000  0.000000000  4.961349877     0.000000000  0.000000000  0.201558049
     5.282866448  0.000000000  0.000000000     0.189291176  0.109287311  0.000000000
    -2.641433224  4.575096549  0.000000000    -0.000000000  0.218574622  0.000000000
  length of vectors
     4.961349877  5.282866448  5.282866448     0.201558049  0.218574622  0.218574622

VASP's OUTCAR for O2 gas, relaxed in r2SCAN+D3(BJ)
  FREE ENERGIE OF THE ION-ELECTRON SYSTEM (eV)
  ---------------------------------------------------
  free  energy   TOTEN  =       -12.04108563 eV
  energy  without entropy=      -12.04108563  energy(sigma->0) =      -12.04108563
 Edisp (eV)   -0.00177
  in kB      -0.04050    -0.03470    -0.06186    -0.00005    -0.00224     0.00121
  external pressure =       -0.05 kB  Pullay stress =        0.00 kB
 VOLUME and BASIS-vectors are now :
 -----------------------------------------------------------------------------
  energy-cutoff  :      600.00
  volume of cell :     1634.34
      direct lattice vectors                 reciprocal lattice vectors
    11.284980000 -0.000000000  0.000000000     0.088613360 -0.000000000 -0.000000000
     0.000000000 11.338940000  0.000000000     0.000000000  0.088191665 -0.000000000
     0.000000000  0.000000000 12.772320000    -0.000000000 -0.000000000  0.078294311
  length of vectors
    11.284980000 11.338940000 12.772320000     0.088613360  0.088191665  0.078294311

VASP's OUTCAR for O2 gas, relaxed in r2SCAN+D4
  FREE ENERGIE OF THE ION-ELECTRON SYSTEM (eV)
  ---------------------------------------------------
  free  energy   TOTEN  =       -12.04110728 eV
  energy  without entropy=      -12.04110728  energy(sigma->0) =      -12.04110728
  Edisp (eV):   -0.00178
  in kB      -0.03931    -0.03340    -0.06123    -0.00003    -0.00231     0.00130
  external pressure =       -0.04 kB  Pullay stress =        0.00 kB
 VOLUME and BASIS-vectors are now :
 -----------------------------------------------------------------------------
  energy-cutoff  :      600.00
  volume of cell :     1634.34
      direct lattice vectors                 reciprocal lattice vectors
    11.284980000 -0.000000000 -0.000000000     0.088613360 -0.000000000 -0.000000000
     0.000000000 11.338940000  0.000000000     0.000000000  0.088191665 -0.000000000
     0.000000000  0.000000000 12.772320000    -0.000000000 -0.000000000  0.078294311
  length of vectors
    11.284980000 11.338940000 12.772320000     0.088613360  0.088191665  0.078294311

VASP's OUTCAR for O2 gas, relaxed in r2SCAN+rVV10
  FREE ENERGIE OF THE ION-ELECTRON SYSTEM (eV)
  ---------------------------------------------------
  free  energy   TOTEN  =       -11.5183217269 eV
  energy  without entropy=      -11.5183217269  energy(sigma->0) =      -11.51832173
  in kB       -0.0404184     -0.0347033     -0.0600797     -0.0000751     -0.0021966      0.0008075
  external PRESSURE =      -0.0450671 kB  Pullay stress =       0.0000000 kB
 VOLUME and BASIS-vectors are now :
 -----------------------------------------------------------------------------
  energy-cutoff  :      600.00
  volume of cell :     1634.34
      direct lattice vectors                 reciprocal lattice vectors
    11.284980000  0.000000000  0.000000000     0.088613360 -0.000000000 -0.000000000
     0.000000000 11.338940000  0.000000000     0.000000000  0.088191665 -0.000000000
     0.000000000  0.000000000 12.772320000     0.000000000 -0.000000000  0.078294311
  length of vectors
    11.284980000 11.338940000 12.772320000     0.088613360  0.088191665  0.078294311

VASP's OUTCAR for Ag, relaxed in r2SCAN+D3(BJ)
  FREE ENERGIE OF THE ION-ELECTRON SYSTEM (eV)
  ---------------------------------------------------
  free  energy   TOTEN  =       -19.54610202 eV
  energy  without entropy=      -19.54454098  energy(sigma->0) =      -19.54532150
 Edisp (eV)   -0.28274
  in kB      -8.78462    -8.78462    -8.78462    -0.00000     0.00000     0.00000
  external pressure =       -8.78 kB  Pullay stress =        0.00 kB
 VOLUME and BASIS-vectors are now :
 -----------------------------------------------------------------------------
  energy-cutoff  :      600.00
  volume of cell :       16.85
      direct lattice vectors                 reciprocal lattice vectors
     0.000000000  2.034704187  2.034704187    -0.245735967  0.245735967  0.245735967
     2.034704187 -0.000000000  2.034704187     0.245735967 -0.245735967  0.245735967
     2.034704187  2.034704187 -0.000000000     0.245735967  0.245735967 -0.245735967
  length of vectors
     2.877506257  2.877506257  2.877506257     0.425627179  0.425627179  0.425627179

VASP's OUTCAR for Ag, relaxed in r2SCAN+D4
  FREE ENERGIE OF THE ION-ELECTRON SYSTEM (eV)
  ---------------------------------------------------
  free  energy   TOTEN  =       -19.46258950 eV
  energy  without entropy=      -19.46094642  energy(sigma->0) =      -19.46176796
  Edisp (eV):   -0.19684
  in kB      -8.58001    -8.58001    -8.58001     0.00000     0.00000    -0.00000
  external pressure =       -8.58 kB  Pullay stress =        0.00 kB
 VOLUME and BASIS-vectors are now :
 -----------------------------------------------------------------------------
  energy-cutoff  :      600.00
  volume of cell :       17.01
      direct lattice vectors                 reciprocal lattice vectors
    -0.000000000  2.041269701  2.041269701    -0.244945584  0.244945584  0.244945584
     2.041269701 -0.000000000  2.041269701     0.244945584 -0.244945584  0.244945584
     2.041269701  2.041269701 -0.000000000     0.244945584  0.244945584 -0.244945584
  length of vectors
     2.886791296  2.886791296  2.886791296     0.424258197  0.424258197  0.424258197

VASP's OUTCAR for Ag, relaxed in r2SCAN+rVV10
  FREE ENERGIE OF THE ION-ELECTRON SYSTEM (eV)
  ---------------------------------------------------
  free  energy   TOTEN  =       -18.7640466669 eV
  energy  without entropy=      -18.7624837838  energy(sigma->0) =      -18.76326523
  in kB       -8.4923012     -8.4923012     -8.4923012      0.0000000      0.0000000      0.0000000
  external PRESSURE =      -8.4923012 kB  Pullay stress =       0.0000000 kB
 VOLUME and BASIS-vectors are now :
 -----------------------------------------------------------------------------
  energy-cutoff  :      600.00
  volume of cell :       16.93
      direct lattice vectors                 reciprocal lattice vectors
     0.000000000  2.038219305  2.038219305    -0.245312170  0.245312170  0.245312170
     2.038219305  0.000000000  2.038219305     0.245312170 -0.245312170  0.245312170
     2.038219305  2.038219305 -0.000000000     0.245312170  0.245312170 -0.245312170
  length of vectors
     2.882477385  2.882477385  2.882477385     0.424893142  0.424893142  0.424893142

VASP's OUTCAR for H2O gas, relaxed in r2SCAN+D3(BJ)
  FREE ENERGIE OF THE ION-ELECTRON SYSTEM (eV)
  ---------------------------------------------------
  free  energy   TOTEN  =       -15.41685184 eV
  energy  without entropy=      -15.41685184  energy(sigma->0) =      -15.41685184
 Edisp (eV)   -0.00234
  in kB      -0.06370    -0.06682    -0.07211     0.00188    -0.00066    -0.00028
  external pressure =       -0.07 kB  Pullay stress =        0.00 kB
 VOLUME and BASIS-vectors are now :
 -----------------------------------------------------------------------------
  energy-cutoff  :      600.00
  volume of cell :     1792.19
      direct lattice vectors                 reciprocal lattice vectors
    11.823070000 -0.000000000 -0.000000000     0.084580401 -0.000000000 -0.000000000
     0.000000000 12.208830000 -0.000000000     0.000000000  0.081907931  0.000000000
     0.000000000 -0.000000000 12.415970000     0.000000000  0.000000000  0.080541432
  length of vectors
    11.823070000 12.208830000 12.415970000     0.084580401  0.081907931  0.080541432

VASP's OUTCAR for H2O gas, relaxed in r2SCAN+D4
  FREE ENERGIE OF THE ION-ELECTRON SYSTEM (eV)
  ---------------------------------------------------
  free  energy   TOTEN  =       -15.41581503 eV
  energy  without entropy=      -15.41581503  energy(sigma->0) =      -15.41581503
  Edisp (eV):   -0.00131
  in kB      -0.06368    -0.06679    -0.07207     0.00186    -0.00067    -0.00026
  external pressure =       -0.07 kB  Pullay stress =        0.00 kB
 VOLUME and BASIS-vectors are now :
 -----------------------------------------------------------------------------
  energy-cutoff  :      600.00
  volume of cell :     1792.19
      direct lattice vectors                 reciprocal lattice vectors
    11.823070000 -0.000000000 -0.000000000     0.084580401 -0.000000000 -0.000000000
     0.000000000 12.208830000 -0.000000000     0.000000000  0.081907931  0.000000000
     0.000000000 -0.000000000 12.415970000     0.000000000  0.000000000  0.080541432
  length of vectors
    11.823070000 12.208830000 12.415970000     0.084580401  0.081907931  0.080541432

VASP's OUTCAR for H2O gas, relaxed in r2SCAN+rVV10
  FREE ENERGIE OF THE ION-ELECTRON SYSTEM (eV)
  ---------------------------------------------------
  free  energy   TOTEN  =       -15.0644204995 eV
  energy  without entropy=      -15.0644204995  energy(sigma->0) =      -15.06442050
  in kB       -0.0581150     -0.0641062     -0.0625825     -0.0015025     -0.0040601      0.0036223
  external PRESSURE =      -0.0616013 kB  Pullay stress =       0.0000000 kB
 VOLUME and BASIS-vectors are now :
 -----------------------------------------------------------------------------
  energy-cutoff  :      600.00
  volume of cell :     1792.19
      direct lattice vectors                 reciprocal lattice vectors
    11.823070000  0.000000000  0.000000000     0.084580401 -0.000000000 -0.000000000
     0.000000000 12.208830000 -0.000000000     0.000000000  0.081907931  0.000000000
     0.000000000 -0.000000000 12.415970000     0.000000000  0.000000000  0.080541432
  length of vectors
    11.823070000 12.208830000 12.415970000     0.084580401  0.081907931  0.080541432
